# A search for the easiest hydrolysis for F1-420: Fe5Ni4O2F14

Its self-consistent runs, the preliminary ones and those for corrections included. Energies and band edges depend on the cutoff and k-points, and different programs and functionals share no zero
| Program | Functional | Cutoff (eV) | Cell | Å³/atom | k-points | Energy (eV) | Pressure (GPa) | Largest force (eV/Å) |
| --- | --- | --- | --- | --- | --- | --- | --- | --- |
| VASP | r2scan+rvv10 (spin) | 500 | Ni2F4 | 11.013 | 15 | −49.57130 |  | 0.0220 |
| VASP | r2scan+rvv10 (spin) | 600 | Ni2F4 | 10.957 | 12 | −49.61196 | −0.006 | 0.0001 |
| VASP | r2scan+rvv10 | 500 | Ni2F4 | 10.957 | 15 | −46.24056 |  | 0.0101 |
| VASP | r2scan+rvv10 (spin) | 500 | Ni2F4 | 10.957 | 15 | −49.57290 |  | 0.0072 |
| VASP | r2scan+rvv10 (spin) | 500 | Ni2F4 | 10.957 | 15 | −49.63571 |  | 0.0224 |
| VASP | r2scan+rvv10 (spin) | 500 | Ni4F8 | 10.957 | 9 | −99.21310 |  | 0.0619 |
| VASP | r2scan+rvv10 (spin) | 500 | Ni4F8 | 10.957 | 14 | −99.18633 |  | 0.0463 |
| VASP | r2scan+rvv10 (spin) | 500 | Ni2F4 | 10.957 | 16 | −49.57235 |  | 0.0079 |
| VASP | r2scan+rvv10 (spin) | 500 | Ni4F8 | 10.957 | 9 | −99.22373 |  | 0.1367 |
| VASP | r2scan+rvv10 (spin) | 600 | Ni2F4 | 10.957 | 42 | −49.67565 | −0.358 | 0.0312 |
| VASP | r2scan+rvv10 (spin) | 500 | Fe1Ni3 | 10.813 | 10 | −52.76735 |  | 0.0000 |
| VASP | r2scan+rvv10 (spin) | 600 | Fe1Ni3 | 10.695 | 19 | −52.90986 | −0.017 | 0.0000 |
| VASP | r2scan+rvv10 | 500 | Fe1Ni3 | 10.695 | 35 | −50.69724 |  | 0.0000 |
| VASP | r2scan+rvv10 (spin) | 500 | Fe1Ni3 | 10.695 | 35 | −52.76640 |  | 0.0000 |
| VASP | r2scan+rvv10 (spin) | 500 | Fe2Ni6 | 10.695 | 20 | −104.38504 |  | 0.0000 |
| VASP | r2scan+rvv10 (spin) | 500 | Fe1Ni3 | 10.695 | 40 | −52.76760 |  | 0.0000 |
| VASP | r2scan+rvv10 (spin) | 500 | Fe2Ni6 | 10.695 | 56 | −104.63525 |  | 0.0000 |
| VASP | r2scan+rvv10 (spin) | 500 | Fe1Ni3 | 10.695 | 44 | −52.76498 |  | 0.0000 |
| VASP | r2scan+rvv10 (spin) | 500 | Fe2Ni6 | 10.695 | 58 | −104.51468 |  | 0.0000 |
| VASP | r2scan+rvv10 (spin) | 600 | Fe1Ni3 | 10.695 | 110 | −52.90647 | 0.406 | 0.0000 |
| VASP | r2scan+rvv10 (spin) | 500 | Fe6O8 | 10.751 | 4 | −159.30043 |  | 0.0158 |
| VASP | r2scan+rvv10 (spin) | 600 | Fe6O8 | 10.684 | 8 | −159.68650 | 0.069 | 0.0109 |
| VASP | r2scan+rvv10 | 500 | Fe6O8 | 10.684 | 10 | −150.12415 |  | 0.5139 |
| VASP | r2scan+rvv10 (spin) | 500 | Fe6O8 | 10.684 | 10 | −159.29487 |  | 0.0166 |
| VASP | r2scan+rvv10 (spin) | 500 | Fe6O8 | 10.684 | 18 | −159.90878 |  | 0.4779 |
| VASP | r2scan+rvv10 (spin) | 500 | Fe6O8 | 10.684 | 10 | −160.63191 |  | 0.5359 |
| VASP | r2scan+rvv10 (spin) | 600 | Fe6O8 | 10.320 | 8 | −161.19191 | 0.100 | 0.0014 |
| VASP | r2scan+rvv10 (spin) | 600 | Fe6O8 | 10.320 | 20 | −161.19171 | −0.115 | 0.0290 |
| VASP | r2scan+rvv10 (spin) | 500 | Fe2Ni2F8 | 11.499 | 14 | −105.44856 |  | 0.0595 |
| VASP | r2scan+rvv10 (spin) | 600 | Fe2Ni2F8 | 11.438 | 14 | −105.59670 | −0.056 | 0.0113 |
| VASP | r2scan+rvv10 (spin) | 600 | Fe2Ni2F8 | 11.438 | 64 | −105.59727 | −0.061 | 0.0113 |
| VASP | r2scan+rvv10 | 500 | Fe2Ni2F8 | 11.438 | 26 | −98.01654 |  | 0.8262 |
| VASP | r2scan+rvv10 (spin) | 500 | Fe2Ni2F8 | 11.438 | 26 | −105.46277 |  | 0.0082 |
| VASP | r2scan+rvv10 (spin) | 500 | Fe2Ni2F8 | 11.438 | 26 | −105.51899 |  | 0.0565 |
| VASP | r2scan+rvv10 (spin) | 500 | Fe2Ni2F8 | 11.438 | 26 | −105.51488 |  | 0.0550 |
| VASP | r2scan+rvv10 (spin) | 500 | Fe2Ni2F8 | 11.438 | 26 | −105.58769 |  | 0.0479 |
| VASP | r2scan+rvv10 (spin) | 500 | Fe4Ni4F16 | 11.438 | 16 | −211.11158 |  | 0.0578 |
| VASP | r2scan+rvv10 (spin) | 500 | Fe2Ni2F8 | 11.438 | 26 | −105.46344 |  | 0.0078 |
| VASP | r2scan+rvv10 (spin) | 500 | Fe4Ni4F16 | 11.438 | 16 | −211.10884 |  | 0.0614 |
| VASP | r2scan+rvv10 (spin) | 600 | Fe2Ni2F8 | 11.438 | 53 | −105.72242 | −0.597 | 0.0617 |
| VASP | r2scan+rvv10 (spin) | 500 | Ni2F4 | 11.015 | 20 | −49.57163 |  | 0.0082 |
| VASP | r2scan+rvv10 (spin) | 600 | Ni2F4 | 10.912 | 16 | −49.61240 | 0.126 | 0.0004 |
| VASP | r2scan+rvv10 | 500 | Ni2F4 | 10.912 | 20 | −46.23547 |  | 0.0674 |
| VASP | r2scan+rvv10 (spin) | 500 | Ni2F4 | 10.912 | 20 | −49.57325 |  | 0.0028 |
| VASP | r2scan+rvv10 (spin) | 500 | Ni2F4 | 10.912 | 20 | −49.63451 |  | 0.0290 |
| VASP | r2scan+rvv10 (spin) | 500 | Ni4F8 | 10.912 | 12 | −99.21899 |  | 0.1341 |
| VASP | r2scan+rvv10 (spin) | 500 | Ni2F4 | 10.912 | 23 | −49.57471 |  | 0.0031 |
| VASP | r2scan+rvv10 (spin) | 500 | Ni4F8 | 10.912 | 16 | −99.21708 |  | 0.0487 |
| VASP | r2scan+rvv10 (spin) | 500 | Ni4F8 | 10.912 | 12 | −99.21323 |  | 0.0605 |
| VASP | r2scan+rvv10 (spin) | 500 | Ni4F8 | 10.912 | 15 | −99.22001 |  | 0.0397 |
| VASP | r2scan+rvv10 (spin) | 600 | Ni2F4 | 10.912 | 63 | −49.67395 | −0.353 | 0.0316 |
| VASP | r2scan+rvv10 (spin) | 500 | Ni8Fe1 | 10.623 | 11 | −114.53547 |  | 0.0339 |
| VASP | r2scan+rvv10 (spin) | 600 | Ni8Fe1 | 10.563 | 15 | −114.70332 | −0.030 | 0.0061 |
| VASP | r2scan+rvv10 | 500 | Ni8Fe1 | 10.563 | 42 | −111.96628 |  | 0.3050 |
| VASP | r2scan+rvv10 (spin) | 500 | Ni8Fe1 | 10.563 | 42 | −114.56387 |  | 0.0197 |
| VASP | r2scan+rvv10 (spin) | 500 | Ni8Fe1 | 10.563 | 42 | −113.48973 |  | 0.0942 |
| VASP | r2scan+rvv10 (spin) | 500 | Ni16Fe2 | 10.563 | 55 | −227.17855 |  | 0.3658 |
| VASP | r2scan+rvv10 (spin) | 500 | Ni8Fe1 | 10.563 | 46 | −114.55233 |  | 0.0215 |
| VASP | r2scan+rvv10 (spin) | 500 | Ni16Fe2 | 10.563 | 27 | −227.86290 |  | 0.1833 |
| VASP | r2scan+rvv10 (spin) | 500 | Ni16Fe2 | 10.563 | 42 | −228.07018 |  | 0.1783 |
| VASP | r2scan+rvv10 (spin) | 600 | Ni8Fe1 | 10.563 | 78 | −114.82458 | −0.845 | 0.0276 |
| VASP | r2scan+rvv10 (spin) | 500 | Fe4O6 | 10.229 | 13 | −111.10627 |  | 0.0813 |
| VASP | r2scan+rvv10 (spin) | 600 | Fe4O6 | 10.246 | 13 | −111.38241 | 0.034 | 0.0098 |
| VASP | r2scan+rvv10 (spin) | 600 | Fe4O6 | 10.246 | 32 | −111.38109 | 0.055 | 0.0086 |
| VASP | r2scan+rvv10 | 500 | Fe4O6 | 10.246 | 16 | −105.29700 |  | 0.7243 |
| VASP | r2scan+rvv10 (spin) | 500 | Fe4O6 | 10.246 | 16 | −111.11360 |  | 0.0332 |
| VASP | r2scan+rvv10 (spin) | 500 | Fe4O6 | 10.246 | 16 | −112.62895 |  | 0.1570 |
| VASP | r2scan+rvv10 (spin) | 500 | Fe4O6 | 10.246 | 16 | −112.04584 |  | 0.2175 |
| VASP | r2scan+rvv10 (spin) | 500 | Fe4O6 | 10.246 | 16 | −111.85829 |  | 0.4305 |
| VASP | r2scan+rvv10 (spin) | 500 | Fe8O12 | 10.246 | 20 | −223.94568 |  | 0.2149 |
| VASP | r2scan+rvv10 (spin) | 500 | Fe8O12 | 10.246 | 20 | −224.32247 |  | 0.3782 |
| VASP | r2scan+rvv10 (spin) | 600 | Fe4O6 | 9.866 | 6 | −113.00784 | 0.116 | 0.0030 |
| VASP | r2scan+rvv10 (spin) | 500 | Fe4Ni2F12 | 11.667 | 9 | −161.25613 |  | 0.1115 |
| VASP | r2scan+rvv10 (spin) | 600 | Fe4Ni2F12 | 11.619 | 9 | −161.52709 | −0.072 | 0.0212 |
| VASP | r2scan+rvv10 (spin) | 600 | Fe4Ni2F12 | 11.619 | 24 | −161.52689 | −0.070 | 0.0224 |
| VASP | r2scan+rvv10 | 500 | Fe4Ni2F12 | 11.619 | 12 | −149.65739 |  | 0.9837 |
| VASP | r2scan+rvv10 (spin) | 500 | Fe4Ni2F12 | 11.619 | 12 | −161.27243 |  | 0.0332 |
| VASP | r2scan+rvv10 (spin) | 500 | Fe4Ni2F12 | 11.619 | 12 | −161.44520 |  | 0.0437 |
| VASP | r2scan+rvv10 (spin) | 500 | Fe4Ni2F12 | 11.619 | 12 | −161.32521 |  | 0.0760 |
| VASP | r2scan+rvv10 (spin) | 500 | Fe4Ni2F12 | 11.619 | 12 | −161.38169 |  | 0.1047 |
| VASP | r2scan+rvv10 (spin) | 500 | Fe4Ni2F12 | 11.619 | 12 | −161.31239 |  | 0.0464 |
| VASP | r2scan+rvv10 (spin) | 600 | Fe4Ni2F12 | 11.619 | 18 | −161.70050 | −0.698 | 0.0530 |
| VASP | r2scan+rvv10 (spin) | 500 | Fe2F6 | 12.283 | 13 | −67.98417 |  | 0.0476 |
| VASP | r2scan+rvv10 (spin) | 600 | Fe2F6 | 11.910 | 10 | −68.11819 | 0.039 | 0.0014 |
| VASP | r2scan+rvv10 | 500 | Fe2F6 | 11.910 | 13 | −63.11580 |  | 0.6663 |
| VASP | r2scan+rvv10 (spin) | 500 | Fe2F6 | 11.910 | 13 | −67.98947 |  | 0.0117 |
| VASP | r2scan+rvv10 (spin) | 500 | Fe2F6 | 11.910 | 13 | −68.33159 |  | 0.1159 |
| VASP | r2scan+rvv10 (spin) | 500 | Fe4F12 | 11.910 | 16 | −136.20678 |  | 0.1328 |
| VASP | r2scan+rvv10 (spin) | 500 | Fe4F12 | 11.910 | 8 | −136.34068 |  | 0.2056 |
| VASP | r2scan+rvv10 (spin) | 500 | Fe4F12 | 11.910 | 16 | −136.43429 |  | 0.1441 |
| VASP | r2scan+rvv10 (spin) | 600 | Fe2F6 | 11.945 | 10 | −68.47522 | 0.005 | 0.0031 |
| VASP | r2scan+rvv10 (spin) | 500 | Fe2O1F3 | 11.515 | 24 | −57.91001 |  | 0.1225 |
| VASP | r2scan+rvv10 (spin) | 600 | Fe2O1F3 | 11.511 | 44 | −58.02919 | 0.066 | 0.0178 |
| VASP | r2scan+rvv10 | 500 | Fe2O1F3 | 11.511 | 64 | −54.30533 |  | 0.7553 |
| VASP | r2scan+rvv10 (spin) | 500 | Fe2O1F3 | 11.511 | 64 | −57.90893 |  | 0.0529 |
| VASP | r2scan+rvv10 (spin) | 500 | Fe2O1F3 | 11.511 | 64 | −58.22937 |  | 0.6934 |
| VASP | r2scan+rvv10 (spin) | 500 | Fe4O2F6 | 11.511 | 33 | −116.08829 |  | 0.7122 |
| VASP | r2scan+rvv10 (spin) | 500 | Fe4O2F6 | 11.511 | 40 | −115.82791 |  | 0.4773 |
| VASP | r2scan+rvv10 (spin) | 500 | Fe4O2F6 | 11.511 | 40 | −116.39030 |  | 0.6617 |
| VASP | r2scan+rvv10 (spin) | 500 | Fe4O2F6 | 11.511 | 52 | −116.37528 |  | 0.7483 |
| VASP | r2scan+rvv10 (spin) | 500 | Fe4O2F6 | 11.511 | 33 | −116.09243 |  | 0.7827 |
| VASP | r2scan+rvv10 (spin) | 600 | Fe2O1F3 | 11.299 | 44 | −58.38088 | 0.112 | 0.0110 |
| VASP | r2scan+rvv10 (spin) | 600 | Fe4O2F6 | 11.338 | 31 | −116.66422 | 0.078 | 0.0342 |
| VASP | r2scan+rvv10 (spin) | 600 | Fe2O1F3 | 11.299 | 193 | −58.37845 | 0.114 | 0.0389 |
| VASP | r2scan+rvv10 | 600 | O1H2 | 650.000 | 1 | −15.06425 | −0.002 | 0.0013 |
| VASP | r2scan+rvv10 | 600 | O1H2 | 650.000 | 1 | −15.06427 | −0.002 | 0.0012 |
| VASP | r2scan+rvv10 | 600 | F1H1 | 975.000 | 1 | −9.02222 | 0.001 | 0.0004 |
| VASP | r2scan+rvv10 (spin) | 500 | Ni2O2F2H2 | 8.634 | 20 | −61.52748 |  | 0.2020 |
| VASP | r2scan+rvv10 (spin) | 600 | Ni2O2F2H2 | 8.454 | 16 | −61.59583 | −0.080 | 0.0193 |
| VASP | r2scan+rvv10 | 500 | Ni2O2F2H2 | 8.454 | 18 | −58.60149 |  | 0.7448 |
| VASP | r2scan+rvv10 (spin) | 500 | Ni2O2F2H2 | 8.454 | 18 | −61.54236 |  | 0.0770 |
| VASP | r2scan+rvv10 (spin) | 500 | Ni2O2F2H2 | 8.454 | 18 | −61.60023 |  | 0.1524 |
| VASP | r2scan+rvv10 (spin) | 500 | Ni4O4F4H4 | 8.454 | 16 | −123.13025 |  | 0.1306 |
| VASP | r2scan+rvv10 (spin) | 500 | Ni2O2F2H2 | 8.454 | 22 | −61.54012 |  | 0.0772 |
| VASP | r2scan+rvv10 (spin) | 500 | Ni4O4F4H4 | 8.454 | 12 | −123.13785 |  | 0.1637 |
| VASP | r2scan+rvv10 (spin) | 500 | Ni4O4F4H4 | 8.454 | 12 | −123.15041 |  | 0.0764 |
| VASP | r2scan+rvv10 (spin) | 500 | Ni4O4F4H4 | 8.454 | 15 | −123.11873 |  | 0.1291 |
| VASP | r2scan+rvv10 (spin) | 500 | Ni2O2F2H2 | 8.454 | 23 | −61.54051 |  | 0.0776 |
| VASP | r2scan+rvv10 (spin) | 600 | Ni2O2F2H2 | 8.454 | 60 | −61.65347 | −0.366 | 0.1028 |
| VASP | r2scan+rvv10 (spin) | 500 | Ni5Fe1 | 10.700 | 22 | −77.44446 |  | 0.0518 |
| VASP | r2scan+rvv10 (spin) | 600 | Ni5Fe1 | 10.602 | 33 | −77.65836 | 0.088 | 0.0012 |
| VASP | r2scan+rvv10 | 500 | Ni5Fe1 | 10.602 | 80 | −75.27886 |  | 0.4696 |
| VASP | r2scan+rvv10 (spin) | 500 | Ni5Fe1 | 10.602 | 80 | −77.45276 |  | 0.0361 |
| VASP | r2scan+rvv10 (spin) | 500 | Ni5Fe1 | 10.602 | 80 | −77.45276 |  | 0.0378 |
| VASP | r2scan+rvv10 (spin) | 500 | Ni10Fe2 | 10.602 | 50 | −153.69063 |  | 0.1522 |
| VASP | r2scan+rvv10 (spin) | 500 | Ni5Fe1 | 10.602 | 90 | −77.45833 |  | 0.0378 |
| VASP | r2scan+rvv10 (spin) | 500 | Ni10Fe2 | 10.602 | 80 | −153.60515 |  | 0.3110 |
| VASP | r2scan+rvv10 (spin) | 500 | Ni5Fe1 | 10.602 | 100 | −77.45280 |  | 0.0464 |
| VASP | r2scan+rvv10 (spin) | 500 | Ni10Fe2 | 10.602 | 54 | −154.22811 |  | 0.2340 |
| VASP | r2scan+rvv10 (spin) | 500 | Ni5Fe1 | 10.602 | 84 | −77.46094 |  | 0.0470 |
| VASP | r2scan+rvv10 (spin) | 500 | Ni10Fe2 | 10.602 | 63 | −153.40527 |  | 0.2068 |
| VASP | r2scan+rvv10 (spin) | 500 | Ni10Fe2 | 10.602 | 40 | −153.57566 |  | 0.1407 |
| VASP | r2scan+rvv10 (spin) | 600 | Ni5Fe1 | 10.602 | 136 | −77.66420 | −0.265 | 0.0310 |
| VASP | r2scan+rvv10 (spin) | 500 | Ni4Fe2F12 | 11.345 | 9 | −154.96586 |  | 0.0955 |
| VASP | r2scan+rvv10 (spin) | 600 | Ni4Fe2F12 | 11.277 | 9 | −155.17046 | 0.121 | 0.0057 |
| VASP | r2scan+rvv10 (spin) | 600 | Ni4Fe2F12 | 11.277 | 24 | −155.16869 | 0.051 | 0.0069 |
| VASP | r2scan+rvv10 | 500 | Ni4Fe2F12 | 11.277 | 12 | −144.48182 |  | 0.6009 |
| VASP | r2scan+rvv10 (spin) | 500 | Ni4Fe2F12 | 11.277 | 12 | −154.99012 |  | 0.0177 |
| VASP | r2scan+rvv10 (spin) | 500 | Ni4Fe2F12 | 11.277 | 12 | −155.15927 |  | 0.0622 |
| VASP | r2scan+rvv10 (spin) | 500 | Ni4Fe2F12 | 11.277 | 12 | −155.05929 |  | 0.0743 |
| VASP | r2scan+rvv10 (spin) | 500 | Ni4Fe2F12 | 11.277 | 12 | −155.06491 |  | 0.0452 |
| VASP | r2scan+rvv10 (spin) | 500 | Ni8Fe4F24 | 11.277 | 13 | −310.17422 |  | 0.0644 |
| VASP | r2scan+rvv10 (spin) | 500 | Ni4Fe2F12 | 11.277 | 15 | −154.98772 |  | 0.0162 |
| VASP | r2scan+rvv10 (spin) | 600 | Ni4Fe2F12 | 11.277 | 18 | −155.33742 | −0.433 | 0.0657 |
